# A comparison of methods: SrMnAg2I8

The nominal charges in SrMnAg2I8 are Sr +2, Mn +4, Ag +1 and I -1.

VASP's OUTCAR for polymorph F2, relaxed in r2SCAN+D3(BJ)
  FREE ENERGIE OF THE ION-ELECTRON SYSTEM (eV)
  ---------------------------------------------------
  free  energy   TOTEN  =      -564.80030217 eV
  energy  without entropy=     -564.80030217  energy(sigma->0) =     -564.80030217
 Edisp (eV)   -3.72641
  in kB      -1.71625    -2.01690    -2.10206    -0.04784    -0.01818    -0.01529
  external pressure =       -1.95 kB  Pullay stress =        0.00 kB
 VOLUME and BASIS-vectors are now :
 -----------------------------------------------------------------------------
  energy-cutoff  :      600.00
  volume of cell :      865.10
      direct lattice vectors                 reciprocal lattice vectors
     4.414523303 -0.002637275 -0.003015500     0.226520970 -0.006320074 -0.000408512
     0.311810525 11.174367197  0.021531795     0.000046340  0.089509356 -0.010443272
     0.088731512  2.046482722 17.540810689     0.000038885 -0.000110962  0.057022657
  length of vectors
     4.414525120 11.178737482 17.660011451     0.226609488  0.090116530  0.057022778

VASP's OUTCAR for polymorph F2, relaxed in r2SCAN+D4
  FREE ENERGIE OF THE ION-ELECTRON SYSTEM (eV)
  ---------------------------------------------------
  free  energy   TOTEN  =      -563.95216091 eV
  energy  without entropy=     -563.95216091  energy(sigma->0) =     -563.95216091
  Edisp (eV):   -2.84787
  in kB      -1.13473    -1.33882    -1.35410     0.01816     0.00232    -0.09870
  external pressure =       -1.28 kB  Pullay stress =        0.00 kB
 VOLUME and BASIS-vectors are now :
 -----------------------------------------------------------------------------
  energy-cutoff  :      600.00
  volume of cell :      873.15
      direct lattice vectors                 reciprocal lattice vectors
     4.427682087 -0.010874926  0.000486917     0.225837243 -0.005956657 -0.000604786
     0.296082926 11.223740688  0.017494692     0.000219970  0.089106819 -0.010114916
     0.099662527  1.994437689 17.572061491    -0.000006477 -0.000088549  0.056918606
  length of vectors
     4.427695469 11.227658981 17.685164952     0.225916595  0.089679346  0.056918676

VASP's OUTCAR for polymorph S3, relaxed in r2SCAN+D3(BJ)
  FREE ENERGIE OF THE ION-ELECTRON SYSTEM (eV)
  ---------------------------------------------------
  free  energy   TOTEN  =      -564.72172796 eV
  energy  without entropy=     -564.72172796  energy(sigma->0) =     -564.72172796
 Edisp (eV)   -3.75357
  in kB      -1.47173     1.34108     1.53551    -0.04533    -0.14566    -0.02381
  external pressure =        0.47 kB  Pullay stress =        0.00 kB
 VOLUME and BASIS-vectors are now :
 -----------------------------------------------------------------------------
  energy-cutoff  :      600.00
  volume of cell :      860.05
      direct lattice vectors                 reciprocal lattice vectors
     4.394852940  0.002035632 -0.001264457     0.227538155  0.001903501  0.000478719
    -0.092384844 11.034232610  0.036353911    -0.000037026  0.090570352  0.017116375
    -0.009268524 -3.349599588 17.724201235     0.000016309 -0.000185632  0.056384959
  length of vectors
     4.394853593 11.034679237 18.037938151     0.227546621  0.092173534  0.056385267

VASP's OUTCAR for polymorph S3, relaxed in r2SCAN+D4
  FREE ENERGIE OF THE ION-ELECTRON SYSTEM (eV)
  ---------------------------------------------------
  free  energy   TOTEN  =      -563.89932190 eV
  energy  without entropy=     -563.89932190  energy(sigma->0) =     -563.89932190
  Edisp (eV):   -2.81379
  in kB      -3.86931    -1.34838    -1.18782     0.06160     0.05640     0.00572
  external pressure =       -2.14 kB  Pullay stress =        0.00 kB
 VOLUME and BASIS-vectors are now :
 -----------------------------------------------------------------------------
  energy-cutoff  :      600.00
  volume of cell :      885.06
      direct lattice vectors                 reciprocal lattice vectors
     4.416043526  0.014099008  0.004844045     0.226442811  0.001267756  0.000168476
    -0.062681707 11.196714749 -0.005203656    -0.000304139  0.089318248  0.017297938
     0.006090574 -3.466818575 17.901093726    -0.000061364  0.000025621  0.055867491
  length of vectors
     4.416068690 11.196891410 18.233705732     0.226446422  0.090978353  0.055867531

VASP's OUTCAR for polymorph S11, relaxed in r2SCAN+D3(BJ)
  FREE ENERGIE OF THE ION-ELECTRON SYSTEM (eV)
  ---------------------------------------------------
  free  energy   TOTEN  =     -1129.56447238 eV
  energy  without entropy=    -1129.56447238  energy(sigma->0) =    -1129.56447238
 Edisp (eV)   -7.42988
  in kB      -3.88955    -1.21445    -1.08452     0.05100    -0.19747    -0.03678
  external pressure =       -2.06 kB  Pullay stress =        0.00 kB
 VOLUME and BASIS-vectors are now :
 -----------------------------------------------------------------------------
  energy-cutoff  :      600.00
  volume of cell :     1733.64
      direct lattice vectors                 reciprocal lattice vectors
     4.485094136  0.001101056 -0.000753494     0.222960424  0.002097703  0.001061228
    -0.105585084 11.224339594 -0.003803222    -0.000019610  0.089096479  0.013464306
    -0.114953218 -5.204423526 34.438726519     0.000004876  0.000009885  0.029038588
  length of vectors
     4.485094334 11.224836836 34.829945776     0.222972817  0.090108105  0.029038591

VASP's OUTCAR for polymorph S11, relaxed in r2SCAN+D4
  FREE ENERGIE OF THE ION-ELECTRON SYSTEM (eV)
  ---------------------------------------------------
  free  energy   TOTEN  =     -1127.87546650 eV
  energy  without entropy=    -1127.87546650  energy(sigma->0) =    -1127.87546650
  Edisp (eV):   -5.65475
  in kB      -4.37976    -1.84694    -1.75218     0.05093    -0.20861    -0.01995
  external pressure =       -2.66 kB  Pullay stress =        0.00 kB
 VOLUME and BASIS-vectors are now :
 -----------------------------------------------------------------------------
  energy-cutoff  :      600.00
  volume of cell :     1757.86
      direct lattice vectors                 reciprocal lattice vectors
     4.503828320  0.003847310 -0.004598206     0.222032939  0.001949534  0.001247662
    -0.099167107 11.297291314 -0.004879632    -0.000061907  0.088522051  0.013429873
    -0.148123798 -5.241860682 34.550667521     0.000029541  0.000012762  0.028945064
  length of vectors
     4.503832311 11.297727602 34.946354176     0.222045002  0.089535014  0.028945082

VASP's OUTCAR for polymorph F1, relaxed in r2SCAN+D3(BJ)
  FREE ENERGIE OF THE ION-ELECTRON SYSTEM (eV)
  ---------------------------------------------------
  free  energy   TOTEN  =      -564.79988595 eV
  energy  without entropy=     -564.79988595  energy(sigma->0) =     -564.79988595
 Edisp (eV)   -3.72911
  in kB      -1.20783    -3.87509    -1.11458     0.00000     0.00000    -0.04105
  external pressure =       -2.07 kB  Pullay stress =        0.00 kB
 VOLUME and BASIS-vectors are now :
 -----------------------------------------------------------------------------
  energy-cutoff  :      600.00
  volume of cell :      865.28
      direct lattice vectors                 reciprocal lattice vectors
     0.000000000 -4.427592093  0.000000000     0.000000000 -0.225856398  0.000000000
   -11.038433570  0.000000000 -0.004040233    -0.090587367  0.000000000 -0.014198671
     2.774829982  0.000000000-17.703384635     0.000020674  0.000000000 -0.056483133
  length of vectors
     4.427592093 11.038434310 17.919528704     0.225856398  0.091693366  0.056483137

VASP's OUTCAR for polymorph F1, relaxed in r2SCAN+D4
  FREE ENERGIE OF THE ION-ELECTRON SYSTEM (eV)
  ---------------------------------------------------
  free  energy   TOTEN  =      -563.95271504 eV
  energy  without entropy=     -563.95271504  energy(sigma->0) =     -563.95271504
  Edisp (eV):   -2.85178
  in kB      -0.63723    -3.16484    -0.39302     0.00000     0.00000    -0.02688
  external pressure =       -1.40 kB  Pullay stress =        0.00 kB
 VOLUME and BASIS-vectors are now :
 -----------------------------------------------------------------------------
  energy-cutoff  :      600.00
  volume of cell :      872.60
      direct lattice vectors                 reciprocal lattice vectors
     0.000000000 -4.436225202  0.000000000     0.000000000 -0.225416870  0.000000000
   -11.103747641  0.000000000  0.004370251    -0.090065296  0.000000000 -0.014259503
     2.804811179  0.000000000-17.715634345    -0.000022218  0.000000000 -0.056450833
  length of vectors
     4.436225202 11.103748501 17.936294656     0.225416870  0.091187121  0.056450837

VASP's OUTCAR for polymorph S14, relaxed in r2SCAN+D3(BJ)
  FREE ENERGIE OF THE ION-ELECTRON SYSTEM (eV)
  ---------------------------------------------------
  free  energy   TOTEN  =     -1129.59542432 eV
  energy  without entropy=    -1129.59542432  energy(sigma->0) =    -1129.59542432
 Edisp (eV)   -7.44653
  in kB      -1.62343    -1.73590    -1.75559    -0.02045     0.02723    -0.03496
  external pressure =       -1.70 kB  Pullay stress =        0.00 kB
 VOLUME and BASIS-vectors are now :
 -----------------------------------------------------------------------------
  energy-cutoff  :      600.00
  volume of cell :     1729.33
      direct lattice vectors                 reciprocal lattice vectors
     4.428977941  0.003738425 -0.002285129     0.225785188 -0.000611524 -0.002042364
     0.047622473 17.549026168  0.010180494    -0.000052575  0.056988390 -0.008667081
     0.210443888  3.384304256 22.251434370     0.000023211 -0.000026136  0.044944679
  length of vectors
     4.428980109 17.549093737 22.508312541     0.225795254  0.057643713  0.044944692

VASP's OUTCAR for polymorph S14, relaxed in r2SCAN+D4
  FREE ENERGIE OF THE ION-ELECTRON SYSTEM (eV)
  ---------------------------------------------------
  free  energy   TOTEN  =     -1127.87297531 eV
  energy  without entropy=    -1127.87297531  energy(sigma->0) =    -1127.87297531
  Edisp (eV):   -5.67484
  in kB      -3.28951    -0.83687    -1.11345     0.06418    -0.04943     0.02518
  external pressure =       -1.75 kB  Pullay stress =        0.00 kB
 VOLUME and BASIS-vectors are now :
 -----------------------------------------------------------------------------
  energy-cutoff  :      600.00
  volume of cell :     1751.00
      direct lattice vectors                 reciprocal lattice vectors
     4.496191756 -0.000835020 -0.000418754     0.222410116 -0.000701731 -0.002106066
     0.055033084 17.487431575 -0.014985459     0.000009813  0.057176486 -0.008646326
     0.221474817  3.367187315 22.266812470     0.000004189  0.000038466  0.044904027
  length of vectors
     4.496191853 17.487524590 22.521055461     0.222421195  0.057826548  0.044904044

VASP's OUTCAR for polymorph S14, relaxed in r2SCAN+rVV10
  FREE ENERGIE OF THE ION-ELECTRON SYSTEM (eV)
  ---------------------------------------------------
  free  energy   TOTEN  =     -1107.76212651 eV
  energy  without entropy=    -1107.76212651  energy(sigma->0) =    -1107.76212651
  in kB      -1.90462    -1.78903    -1.80386    -0.03604     0.07878    -0.03110
  external pressure =       -1.83 kB  Pullay stress =        0.00 kB
 VOLUME and BASIS-vectors are now :
 -----------------------------------------------------------------------------
  energy-cutoff  :      600.00
  volume of cell :     1725.45
      direct lattice vectors                 reciprocal lattice vectors
     4.429400476  0.001949254  0.000833853     0.225764862 -0.000638987 -0.002091322
     0.049751457 17.550181118  0.008511387    -0.000023440  0.056983753 -0.008696205
     0.215212533  3.387662835 22.197808585    -0.000008472 -0.000021825  0.045052905
  length of vectors
     4.429400984 17.550253700 22.455851841     0.225775453  0.057643496  0.045052911

VASP's OUTCAR for polymorph S15, relaxed in r2SCAN+D3(BJ)
  FREE ENERGIE OF THE ION-ELECTRON SYSTEM (eV)
  ---------------------------------------------------
  free  energy   TOTEN  =     -1129.55526052 eV
  energy  without entropy=    -1129.55526052  energy(sigma->0) =    -1129.55526052
 Edisp (eV)   -7.42747
  in kB      -3.73185    -1.27653    -1.52535     0.01122    -0.03323     0.02507
  external pressure =       -2.18 kB  Pullay stress =        0.00 kB
 VOLUME and BASIS-vectors are now :
 -----------------------------------------------------------------------------
  energy-cutoff  :      600.00
  volume of cell :     1734.15
      direct lattice vectors                 reciprocal lattice vectors
     4.477323946  0.000576512 -0.001719604     0.223346285 -0.000518490 -0.003854920
     0.040427115 17.477674467 -0.008498263    -0.000010750  0.057211591 -0.008810327
     0.390382335  3.412457477 22.158987357     0.000017328  0.000021901  0.045124738
  length of vectors
     4.477324313 17.477723288 22.423603303     0.223380152  0.057885992  0.045124747

VASP's OUTCAR for polymorph S15, relaxed in r2SCAN+D4
  FREE ENERGIE OF THE ION-ELECTRON SYSTEM (eV)
  ---------------------------------------------------
  free  energy   TOTEN  =     -1127.86384748 eV
  energy  without entropy=    -1127.86384748  energy(sigma->0) =    -1127.86384748
  Edisp (eV):   -5.66449
  in kB      -3.53532    -1.22532    -1.42883     0.03010    -0.02515     0.02193
  external pressure =       -2.06 kB  Pullay stress =        0.00 kB
 VOLUME and BASIS-vectors are now :
 -----------------------------------------------------------------------------
  energy-cutoff  :      600.00
  volume of cell :     1754.72
      direct lattice vectors                 reciprocal lattice vectors
     4.493835620  0.001668793 -0.002112000     0.222525474 -0.000573117 -0.003814800
     0.044838119 17.522454144 -0.016986419    -0.000025295  0.057061229 -0.008734118
     0.390746804  3.410586033 22.280708439     0.000021074  0.000043448  0.044874856
  length of vectors
     4.493836427 17.522519745 22.543618802     0.222558908  0.057725812  0.044874882

VASP's OUTCAR for polymorph S15, relaxed in r2SCAN+rVV10
  FREE ENERGIE OF THE ION-ELECTRON SYSTEM (eV)
  ---------------------------------------------------
  free  energy   TOTEN  =     -1107.72079578 eV
  energy  without entropy=    -1107.72079578  energy(sigma->0) =    -1107.72079578
  in kB      -3.74044    -1.21260    -1.50046     0.02092    -0.02013     0.03171
  external pressure =       -2.15 kB  Pullay stress =        0.00 kB
 VOLUME and BASIS-vectors are now :
 -----------------------------------------------------------------------------
  energy-cutoff  :      600.00
  volume of cell :     1729.41
      direct lattice vectors                 reciprocal lattice vectors
     4.471676249 -0.000570963 -0.000335706     0.223629422 -0.000517491 -0.003963833
     0.040357183 17.481835727 -0.005460861     0.000006637  0.057199444 -0.008871092
     0.400045806  3.430815056 22.121669898     0.000003395  0.000014112  0.045202294
  length of vectors
     4.471676298 17.481883162 22.389703162     0.223665147  0.057883268  0.045202296

VASP's OUTCAR for polymorph S19, relaxed in r2SCAN+D3(BJ)
  FREE ENERGIE OF THE ION-ELECTRON SYSTEM (eV)
  ---------------------------------------------------
  free  energy   TOTEN  =      -564.77503446 eV
  energy  without entropy=     -564.77503446  energy(sigma->0) =     -564.77503446
 Edisp (eV)   -3.70397
  in kB      -1.16448    -3.81951    -0.92846     0.00000     0.00000     0.22111
  external pressure =       -1.97 kB  Pullay stress =        0.00 kB
 VOLUME and BASIS-vectors are now :
 -----------------------------------------------------------------------------
  energy-cutoff  :      600.00
  volume of cell :      868.54
      direct lattice vectors                 reciprocal lattice vectors
     0.000000000 -4.499910701  0.000000000     0.000000000 -0.222226632  0.000000000
   -11.315158172  0.000000000 -0.022923392    -0.088343153  0.000000000 -0.016718747
     3.226935321  0.000000000-17.051376005     0.000118766  0.000000000 -0.058623817
  length of vectors
     4.499910701 11.315181392 17.354035128     0.222226632  0.089911229  0.058623937

VASP's OUTCAR for polymorph S19, relaxed in r2SCAN+D4
  FREE ENERGIE OF THE ION-ELECTRON SYSTEM (eV)
  ---------------------------------------------------
  free  energy   TOTEN  =      -563.93191692 eV
  energy  without entropy=     -563.93191692  energy(sigma->0) =     -563.93191692
  Edisp (eV):   -2.83168
  in kB      -1.08221    -3.39248    -0.76175     0.00000     0.00000     0.18623
  external pressure =       -1.75 kB  Pullay stress =        0.00 kB
 VOLUME and BASIS-vectors are now :
 -----------------------------------------------------------------------------
  energy-cutoff  :      600.00
  volume of cell :      876.80
      direct lattice vectors                 reciprocal lattice vectors
     0.000000000 -4.513845268  0.000000000     0.000000000 -0.221540602  0.000000000
   -11.362921784  0.000000000 -0.055479708    -0.087925313  0.000000000 -0.016430210
     3.191522263  0.000000000-17.079245826     0.000285614  0.000000000 -0.058497223
  length of vectors
     4.513845268 11.363057224 17.374879923     0.221540602  0.089447261  0.058497921

VASP's OUTCAR for polymorph S25, relaxed in r2SCAN+D3(BJ)
  FREE ENERGIE OF THE ION-ELECTRON SYSTEM (eV)
  ---------------------------------------------------
  free  energy   TOTEN  =      -564.68989270 eV
  energy  without entropy=     -564.68989270  energy(sigma->0) =     -564.68989270
 Edisp (eV)   -3.64845
  in kB      -4.13289    -1.02530    -1.14939    -0.12214     0.18842     0.17578
  external pressure =       -2.10 kB  Pullay stress =        0.00 kB
 VOLUME and BASIS-vectors are now :
 -----------------------------------------------------------------------------
  energy-cutoff  :      600.00
  volume of cell :      882.31
      direct lattice vectors                 reciprocal lattice vectors
     4.423389367  0.003443512 -0.003237326     0.226064484  0.011485181  0.003331203
    -0.571672855 11.242250111  0.034718737    -0.000056008  0.088891649  0.018025824
    -0.078601335 -3.595558818 17.730715011     0.000041385 -0.000171963  0.056364616
  length of vectors
     4.423391892 11.256829163 18.091779243     0.226380558  0.090700930  0.056364894

VASP's OUTCAR for polymorph S25, relaxed in r2SCAN+D4
  FREE ENERGIE OF THE ION-ELECTRON SYSTEM (eV)
  ---------------------------------------------------
  free  energy   TOTEN  =      -563.86300416 eV
  energy  without entropy=     -563.86300416  energy(sigma->0) =     -563.86300416
  Edisp (eV):   -2.77943
  in kB      -4.25142    -1.25852    -1.42521    -0.09496     0.25010     0.19751
  external pressure =       -2.31 kB  Pullay stress =        0.00 kB
 VOLUME and BASIS-vectors are now :
 -----------------------------------------------------------------------------
  energy-cutoff  :      600.00
  volume of cell :      894.62
      direct lattice vectors                 reciprocal lattice vectors
     4.436392940 -0.012399529 -0.007854976     0.225448683  0.012186999  0.003543444
    -0.613565196 11.337280353  0.045166829     0.000278069  0.088148301  0.017902762
    -0.084244619 -3.609959438 17.775760935     0.000098918 -0.000218593  0.056212458
  length of vectors
     4.436417222 11.353960899 18.138814215     0.225805641  0.089948370  0.056212970

VASP's OUTCAR for polymorph S25, relaxed in r2SCAN+rVV10
  FREE ENERGIE OF THE ION-ELECTRON SYSTEM (eV)
  ---------------------------------------------------
  free  energy   TOTEN  =      -553.75486818 eV
  energy  without entropy=     -553.75486818  energy(sigma->0) =     -553.75486818
  in kB      -4.17620    -1.06641    -1.28604    -0.14919     0.31562     0.21500
  external pressure =       -2.18 kB  Pullay stress =        0.00 kB
 VOLUME and BASIS-vectors are now :
 -----------------------------------------------------------------------------
  energy-cutoff  :      600.00
  volume of cell :      876.73
      direct lattice vectors                 reciprocal lattice vectors
     4.418311231 -0.015452448  0.003486274     0.226366383  0.010925381  0.003353065
    -0.540522273 11.209095207 -0.032079032     0.000297974  0.089279387  0.018082983
    -0.089247252 -3.587895806 17.715646287    -0.000044007  0.000159515  0.056479362
  length of vectors
     4.418339628 11.222165956 18.075538298     0.226654686  0.091092766  0.056479604

VASP's OUTCAR for polymorph F3, relaxed in r2SCAN+D3(BJ)
  FREE ENERGIE OF THE ION-ELECTRON SYSTEM (eV)
  ---------------------------------------------------
  free  energy   TOTEN  =     -1129.54580073 eV
  energy  without entropy=    -1129.54580073  energy(sigma->0) =    -1129.54580073
 Edisp (eV)   -7.46588
  in kB      -3.94309    -1.13117    -1.37724     0.04745    -0.01463     0.00839
  external pressure =       -2.15 kB  Pullay stress =        0.00 kB
 VOLUME and BASIS-vectors are now :
 -----------------------------------------------------------------------------
  energy-cutoff  :      600.00
  volume of cell :     1726.04
      direct lattice vectors                 reciprocal lattice vectors
     4.441197967 -0.000247660  0.000373238     0.225165023 -0.000054847 -0.006585502
     0.003971553 17.595442273 -0.010750037     0.000004097  0.056826150 -0.011046357
     0.646977748  4.293040400 22.085072891    -0.000003803  0.000027661  0.045274187
  length of vectors
     4.441197990 17.595446005 22.507759121     0.225261314  0.057889838  0.045274195

VASP's OUTCAR for polymorph F3, relaxed in r2SCAN+D4
  FREE ENERGIE OF THE ION-ELECTRON SYSTEM (eV)
  ---------------------------------------------------
  free  energy   TOTEN  =     -1127.84280385 eV
  energy  without entropy=    -1127.84280385  energy(sigma->0) =    -1127.84280385
  Edisp (eV):   -5.69372
  in kB      -3.68134    -1.01546    -1.23363     0.04241    -0.01790     0.01096
  external pressure =       -1.98 kB  Pullay stress =        0.00 kB
 VOLUME and BASIS-vectors are now :
 -----------------------------------------------------------------------------
  energy-cutoff  :      600.00
  volume of cell :     1745.34
      direct lattice vectors                 reciprocal lattice vectors
     4.453536807 -0.000968822  0.003893197     0.224546513 -0.000024384 -0.006725245
     0.001126773 17.643429049 -0.026349779     0.000021885  0.056661993 -0.010934632
     0.665553754  4.285129012 22.206372115    -0.000039341  0.000067239  0.045020324
  length of vectors
     4.453538614 17.643448761 22.625831586     0.224647203  0.057707435  0.045020391

VASP's OUTCAR for polymorph S143, relaxed in r2SCAN+D3(BJ)
  FREE ENERGIE OF THE ION-ELECTRON SYSTEM (eV)
  ---------------------------------------------------
  free  energy   TOTEN  =      -564.57431725 eV
  energy  without entropy=     -564.57431725  energy(sigma->0) =     -564.57431725
 Edisp (eV)   -3.65729
  in kB      -4.25414    -1.03245    -1.00508    -0.07545     0.15908     0.10269
  external pressure =       -2.10 kB  Pullay stress =        0.00 kB
 VOLUME and BASIS-vectors are now :
 -----------------------------------------------------------------------------
  energy-cutoff  :      600.00
  volume of cell :      881.29
      direct lattice vectors                 reciprocal lattice vectors
     4.424077924  0.001050585  0.001439544     0.226034985  0.002443822  0.000726122
    -0.120460740 11.138861493  0.009563388    -0.000024282  0.089767695  0.009113327
    -0.037816842 -1.815406143 17.881933711    -0.000018183 -0.000048205  0.055917431
  length of vectors
     4.424078283 11.139516937 17.973888917     0.226049362  0.090229110  0.055917455

VASP's OUTCAR for polymorph S143, relaxed in r2SCAN+D4
  FREE ENERGIE OF THE ION-ELECTRON SYSTEM (eV)
  ---------------------------------------------------
  free  energy   TOTEN  =      -563.74361139 eV
  energy  without entropy=     -563.74361139  energy(sigma->0) =     -563.74361139
  Edisp (eV):   -2.79040
  in kB      -4.31621    -1.36504    -1.17801    -0.13475     0.16628     0.09371
  external pressure =       -2.29 kB  Pullay stress =        0.00 kB
 VOLUME and BASIS-vectors are now :
 -----------------------------------------------------------------------------
  energy-cutoff  :      600.00
  volume of cell :      892.15
      direct lattice vectors                 reciprocal lattice vectors
     4.437214774  0.005461715  0.001368900     0.225363657  0.002206386  0.000729609
    -0.109734870 11.208172250  0.000955920    -0.000112643  0.089218729  0.009154739
    -0.040053773 -1.840704891 17.938341462    -0.000017192 -0.000004923  0.055745970
  length of vectors
     4.437218347 11.208709464 18.032578662     0.225375639  0.089687255  0.055745973

VASP's OUTCAR for MnI2, relaxed in r2SCAN+D3(BJ)
  FREE ENERGIE OF THE ION-ELECTRON SYSTEM (eV)
  ---------------------------------------------------
  free  energy   TOTEN  =       -68.5298954908 eV
  energy  without entropy=      -68.5298954908  energy(sigma->0) =      -68.52989549
 Edisp (eV)   -0.47203
  in kB      -4.08932    -4.08932    -3.57973     0.00000     0.00000     0.00000
  external pressure =       -3.92 kB  Pullay stress =        0.00 kB
 VOLUME and BASIS-vectors are now :
 -----------------------------------------------------------------------------
  energy-cutoff  :      600.00
  volume of cell :      101.17
      direct lattice vectors                 reciprocal lattice vectors
     4.129123102  0.000000000  0.000000000     0.242182172  0.139823942  0.000000000
    -2.064561551  3.575925501  0.000000000    -0.000000000  0.279647884  0.000000000
     0.000000000  0.000000000  6.852046474     0.000000000  0.000000000  0.145941801
  length of vectors
     4.129123102  4.129123102  6.852046474     0.279647884  0.279647884  0.145941801

VASP's OUTCAR for MnI2, relaxed in r2SCAN+D4
  FREE ENERGIE OF THE ION-ELECTRON SYSTEM (eV)
  ---------------------------------------------------
  free  energy   TOTEN  =       -68.4244639654 eV
  energy  without entropy=      -68.4244639654  energy(sigma->0) =      -68.42446397
  Edisp (eV):   -0.36143
  in kB      -3.73232    -3.73232    -3.33325    -0.00000     0.00000     0.00000
  external pressure =       -3.60 kB  Pullay stress =        0.00 kB
 VOLUME and BASIS-vectors are now :
 -----------------------------------------------------------------------------
  energy-cutoff  :      600.00
  volume of cell :      102.51
      direct lattice vectors                 reciprocal lattice vectors
     4.138360261  0.000000000  0.000000000     0.241641601  0.139511844  0.000000000
    -2.069180130  3.583925116  0.000000000    -0.000000000  0.279023687  0.000000000
     0.000000000  0.000000000  6.911282464     0.000000000  0.000000000  0.144690946
  length of vectors
     4.138360261  4.138360261  6.911282464     0.279023687  0.279023687  0.144690946

VASP's OUTCAR for SrI2 (Pnma), relaxed in r2SCAN+D3(BJ)
  FREE ENERGIE OF THE ION-ELECTRON SYSTEM (eV)
  ---------------------------------------------------
  free  energy   TOTEN  =      -300.7698737141 eV
  energy  without entropy=     -300.7698737141  energy(sigma->0) =     -300.76987371
 Edisp (eV)   -1.62143
  in kB      -0.13701    -0.19216    -0.90109     0.00000     0.00000     0.00000
  external pressure =       -0.41 kB  Pullay stress =        0.00 kB
 VOLUME and BASIS-vectors are now :
 -----------------------------------------------------------------------------
  energy-cutoff  :      600.00
  volume of cell :      511.61
      direct lattice vectors                 reciprocal lattice vectors
     0.000000000  4.904945782  0.000000000     0.000000000  0.203875852  0.000000000
     0.000000000  0.000000000  8.444420272     0.000000000  0.000000000  0.118421392
    12.351930141  0.000000000  0.000000000     0.080959007  0.000000000  0.000000000
  length of vectors
     4.904945782  8.444420272 12.351930141     0.203875852  0.118421392  0.080959007

VASP's OUTCAR for SrI2 (Pnma), relaxed in r2SCAN+D4
  FREE ENERGIE OF THE ION-ELECTRON SYSTEM (eV)
  ---------------------------------------------------
  free  energy   TOTEN  =      -300.2960655829 eV
  energy  without entropy=     -300.2960655829  energy(sigma->0) =     -300.29606558
  Edisp (eV):   -1.13372
  in kB      -0.16890    -0.20394    -0.90740     0.00000     0.00000     0.00000
  external pressure =       -0.43 kB  Pullay stress =        0.00 kB
 VOLUME and BASIS-vectors are now :
 -----------------------------------------------------------------------------
  energy-cutoff  :      600.00
  volume of cell :      516.93
      direct lattice vectors                 reciprocal lattice vectors
     0.000000000  4.930191926  0.000000000     0.000000000  0.202831860  0.000000000
     0.000000000  0.000000000  8.462805226     0.000000000  0.000000000  0.118164128
    12.389399259  0.000000000  0.000000000     0.080714164  0.000000000  0.000000000
  length of vectors
     4.930191926  8.462805226 12.389399259     0.202831860  0.118164128  0.080714164

VASP's OUTCAR for AgI, relaxed in r2SCAN+D3(BJ)
  FREE ENERGIE OF THE ION-ELECTRON SYSTEM (eV)
  ---------------------------------------------------
  free  energy   TOTEN  =       -89.5049524450 eV
  energy  without entropy=      -89.5049524450  energy(sigma->0) =      -89.50495245
 Edisp (eV)   -0.62485
  in kB      -3.53525    -3.53525    -2.61942     0.00000    -0.00000    -0.00000
  external pressure =       -3.23 kB  Pullay stress =        0.00 kB
 VOLUME and BASIS-vectors are now :
 -----------------------------------------------------------------------------
  energy-cutoff  :      600.00
  volume of cell :      139.09
      direct lattice vectors                 reciprocal lattice vectors
     4.615560166 -0.000000000  0.000000000     0.216658426  0.125087800  0.000000000
    -2.307780083  3.997192356  0.000000000     0.000000000  0.250175601  0.000000000
     0.000000000  0.000000000  7.539211064     0.000000000  0.000000000  0.132639873
  length of vectors
     4.615560166  4.615560166  7.539211064     0.250175601  0.250175601  0.132639873

VASP's OUTCAR for AgI, relaxed in r2SCAN+D4
  FREE ENERGIE OF THE ION-ELECTRON SYSTEM (eV)
  ---------------------------------------------------
  free  energy   TOTEN  =       -89.3809343239 eV
  energy  without entropy=      -89.3809343239  energy(sigma->0) =      -89.38093432
  Edisp (eV):   -0.49767
  in kB      -3.55313    -3.55313    -2.66308     0.00000    -0.00000    -0.00000
  external pressure =       -3.26 kB  Pullay stress =        0.00 kB
 VOLUME and BASIS-vectors are now :
 -----------------------------------------------------------------------------
  energy-cutoff  :      600.00
  volume of cell :      139.98
      direct lattice vectors                 reciprocal lattice vectors
     4.626848196 -0.000000000  0.000000000     0.216129849  0.124782626  0.000000000
    -2.313424098  4.006968077  0.000000000     0.000000000  0.249565253  0.000000000
     0.000000000  0.000000000  7.550469873     0.000000000  0.000000000  0.132442089
  length of vectors
     4.626848196  4.626848196  7.550469873     0.249565253  0.249565253  0.132442089

VASP's OUTCAR for I, relaxed in r2SCAN+D3(BJ)
  FREE ENERGIE OF THE ION-ELECTRON SYSTEM (eV)
  ---------------------------------------------------
  free  energy   TOTEN  =       -98.8050659422 eV
  energy  without entropy=      -98.8050659422  energy(sigma->0) =      -98.80506594
 Edisp (eV)   -0.59118
  in kB      -0.06931    -0.06268    -0.80658     0.00000     0.00000     0.00000
  external pressure =       -0.31 kB  Pullay stress =        0.00 kB
 VOLUME and BASIS-vectors are now :
 -----------------------------------------------------------------------------
  energy-cutoff  :      600.00
  volume of cell :      166.66
      direct lattice vectors                 reciprocal lattice vectors
     3.727927712 -2.276771755  0.000000000     0.134122772 -0.219609190  0.000000000
     3.727927712  2.276771755  0.000000000     0.134122772  0.219609190  0.000000000
     0.000000000  0.000000000  9.818032858     0.000000000  0.000000000  0.101853397
  length of vectors
     4.368195812  4.368195812  9.818032858     0.257326863  0.257326863  0.101853397

VASP's OUTCAR for I, relaxed in r2SCAN+D4
  FREE ENERGIE OF THE ION-ELECTRON SYSTEM (eV)
  ---------------------------------------------------
  free  energy   TOTEN  =       -98.6981361842 eV
  energy  without entropy=      -98.6981361842  energy(sigma->0) =      -98.69813618
  Edisp (eV):   -0.47800
  in kB      -0.00877    -0.07312    -0.65585     0.00000     0.00000     0.00000
  external pressure =       -0.25 kB  Pullay stress =        0.00 kB
 VOLUME and BASIS-vectors are now :
 -----------------------------------------------------------------------------
  energy-cutoff  :      600.00
  volume of cell :      168.67
      direct lattice vectors                 reciprocal lattice vectors
     3.755667555 -2.285639684  0.000000000     0.133132124 -0.218757140  0.000000000
     3.755667555  2.285639684  0.000000000     0.133132124  0.218757140  0.000000000
     0.000000000  0.000000000  9.824466632     0.000000000  0.000000000  0.101786696
  length of vectors
     4.396497190  4.396497190  9.824466632     0.256083675  0.256083675  0.101786696

VASP's OUTCAR for I2 gas, relaxed in r2SCAN+D3(BJ)
  FREE ENERGIE OF THE ION-ELECTRON SYSTEM (eV)
  ---------------------------------------------------
  free  energy   TOTEN  =       -48.65975837 eV
  energy  without entropy=      -48.65975837  energy(sigma->0) =      -48.65975837
 Edisp (eV)   -0.01317
  in kB      -0.01304    -0.01306    -0.01501    -0.00027    -0.00021     0.00012
  external pressure =       -0.01 kB  Pullay stress =        0.00 kB
 VOLUME and BASIS-vectors are now :
 -----------------------------------------------------------------------------
  energy-cutoff  :      600.00
  volume of cell :     2071.44
      direct lattice vectors                 reciprocal lattice vectors
    12.469020000 -0.000000000 -0.000000000     0.080198765 -0.000000000 -0.000000000
     0.000000000 12.661640000 -0.000000000     0.000000000  0.078978710 -0.000000000
     0.000000000  0.000000000 13.120460000     0.000000000  0.000000000  0.076216840
  length of vectors
    12.469020000 12.661640000 13.120460000     0.080198765  0.078978710  0.076216840

VASP's OUTCAR for I2 gas, relaxed in r2SCAN+D4
  FREE ENERGIE OF THE ION-ELECTRON SYSTEM (eV)
  ---------------------------------------------------
  free  energy   TOTEN  =       -48.65735192 eV
  energy  without entropy=      -48.65735192  energy(sigma->0) =      -48.65735192
  Edisp (eV):   -0.01076
  in kB      -0.01305    -0.01310    -0.01515    -0.00030    -0.00028     0.00016
  external pressure =       -0.01 kB  Pullay stress =        0.00 kB
 VOLUME and BASIS-vectors are now :
 -----------------------------------------------------------------------------
  energy-cutoff  :      600.00
  volume of cell :     2071.44
      direct lattice vectors                 reciprocal lattice vectors
    12.469020000 -0.000000000 -0.000000000     0.080198765 -0.000000000 -0.000000000
     0.000000000 12.661640000 -0.000000000     0.000000000  0.078978710 -0.000000000
     0.000000000  0.000000000 13.120460000     0.000000000  0.000000000  0.076216840
  length of vectors
    12.469020000 12.661640000 13.120460000     0.080198765  0.078978710  0.076216840

VASP's OUTCAR for I2 gas, relaxed in r2SCAN+rVV10
  FREE ENERGIE OF THE ION-ELECTRON SYSTEM (eV)
  ---------------------------------------------------
  free  energy   TOTEN  =       -47.9032940774 eV
  energy  without entropy=      -47.9032940774  energy(sigma->0) =      -47.90329408
  in kB       -0.0128355     -0.0129833     -0.0153258     -0.0000856      0.0002359     -0.0001683
  external PRESSURE =      -0.0137148 kB  Pullay stress =       0.0000000 kB
 VOLUME and BASIS-vectors are now :
 -----------------------------------------------------------------------------
  energy-cutoff  :      600.00
  volume of cell :     2071.44
      direct lattice vectors                 reciprocal lattice vectors
    12.469020000  0.000000000  0.000000000     0.080198765 -0.000000000 -0.000000000
     0.000000000 12.661640000 -0.000000000     0.000000000  0.078978710 -0.000000000
     0.000000000  0.000000000 13.120460000     0.000000000  0.000000000  0.076216840
  length of vectors
    12.469020000 12.661640000 13.120460000     0.080198765  0.078978710  0.076216840

VASP's OUTCAR for SrI2 (Pbca), relaxed in r2SCAN+D3(BJ)
  FREE ENERGIE OF THE ION-ELECTRON SYSTEM (eV)
  ---------------------------------------------------
  free  energy   TOTEN  =      -601.42898403 eV
  energy  without entropy=     -601.42898403  energy(sigma->0) =     -601.42898403
 Edisp (eV)   -3.34479
  in kB      -0.67266    -0.11375     0.04797     0.00000     0.00000     0.00000
  external pressure =       -0.25 kB  Pullay stress =        0.00 kB
 VOLUME and BASIS-vectors are now :
 -----------------------------------------------------------------------------
  energy-cutoff  :      600.00
  volume of cell :      996.15
      direct lattice vectors                 reciprocal lattice vectors
    -7.923034532  0.000000000  0.000000000    -0.126214268  0.000000000  0.000000000
     0.000000000  0.000000000 -8.260932729     0.000000000  0.000000000 -0.121051706
     0.000000000-15.219575040  0.000000000     0.000000000 -0.065704857  0.000000000
  length of vectors
     7.923034532  8.260932729 15.219575040     0.126214268  0.121051706  0.065704857

VASP's OUTCAR for SrI2 (Pbca), relaxed in r2SCAN+D4
  FREE ENERGIE OF THE ION-ELECTRON SYSTEM (eV)
  ---------------------------------------------------
  free  energy   TOTEN  =      -600.44501236 eV
  energy  without entropy=     -600.44501236  energy(sigma->0) =     -600.44501236
  Edisp (eV):   -2.33367
  in kB      -0.75951    -0.21403    -0.06468     0.00000     0.00000    -0.00000
  external pressure =       -0.35 kB  Pullay stress =        0.00 kB
 VOLUME and BASIS-vectors are now :
 -----------------------------------------------------------------------------
  energy-cutoff  :      600.00
  volume of cell :     1005.96
      direct lattice vectors                 reciprocal lattice vectors
    -7.948522793  0.000000000  0.000000000    -0.125809540 -0.000000000 -0.000000000
     0.000000000  0.000000000 -8.271408605    -0.000000000 -0.000000000 -0.120898392
     0.000000000-15.300754885  0.000000000    -0.000000000 -0.065356253 -0.000000000
  length of vectors
     7.948522793  8.271408605 15.300754885     0.125809540  0.120898392  0.065356253

VASP's OUTCAR for SrI2 (Pbca), relaxed in r2SCAN+rVV10
  FREE ENERGIE OF THE ION-ELECTRON SYSTEM (eV)
  ---------------------------------------------------
  free  energy   TOTEN  =      -592.4485856325 eV
  energy  without entropy=     -592.4485856325  energy(sigma->0) =     -592.44858563
  in kB       -0.7901094     -0.3869064     -0.2863698      0.0000000      0.0000000      0.0000000
  external PRESSURE =      -0.4877952 kB  Pullay stress =       0.0000000 kB
 VOLUME and BASIS-vectors are now :
 -----------------------------------------------------------------------------
  energy-cutoff  :      600.00
  volume of cell :      992.88
      direct lattice vectors                 reciprocal lattice vectors
    -7.916579577  0.000000000  0.000000000    -0.126317179  0.000000000  0.000000000
     0.000000000  0.000000000 -8.282715113     0.000000000  0.000000000 -0.120733357
     0.000000000-15.142175995  0.000000000     0.000000000 -0.066040706  0.000000000
  length of vectors
     7.916579577  8.282715113 15.142175995     0.126317179  0.120733357  0.066040706
